# More states and competing phases in DFT: Ta5Sb4As5Se8N18

DFT here is VASP in r²SCAN+rVV10.

S9, as DFT relaxed it:
P1; a 3.561, b 11.632, c 21.755, α 97.7, β 94.0, γ 98.7
Ta 0.157 0.954 0.811
Ta 0.502 0.634 0.825
Ta 0.872 0.440 0.745
Ta 0.348 0.310 0.843
Ta 0.722 0.133 0.752
Sb 0.216 0.208 0.650
Sb 0.086 0.633 0.024
Sb 0.008 0.423 0.081
Sb 0.116 0.534 0.206
As 0.338 0.033 0.150
As 0.741 0.961 0.003
As 0.328 0.100 0.046
As 0.700 0.700 0.210
As 0.734 0.032 0.902
Se 0.334 0.445 0.651
Se 0.922 0.166 0.192
Se 0.485 0.515 0.924
Se 0.120 0.981 0.690
Se 0.108 0.788 0.892
Se 0.852 0.245 0.930
Se 0.560 0.803 0.759
Se 0.682 0.756 0.106
N 0.480 0.985 0.351
N 0.983 0.690 0.613
N 0.556 0.490 0.481
N 0.826 0.304 0.798
N 0.547 0.297 0.331
N 0.374 0.973 0.301
N 0.969 0.605 0.782
N 0.200 0.148 0.471
N 0.396 0.451 0.791
N 0.066 0.201 0.440
N 0.696 0.901 0.495
N 0.203 0.698 0.365
N 0.090 0.678 0.408
N 0.619 0.948 0.538
N 0.614 0.393 0.336
N 0.692 0.426 0.503
N 0.113 0.709 0.571
N 0.247 0.135 0.808
Ta has 5 to 7 Se/N at 1.95–2.78 Å; Sb has 2 to 6 Se/N at 2.72–4.20 Å; As has 0 to 2 Se at 2.43–2.44 Å; N–N contacts of 1.10 Å; As–As contacts of 2.46–2.49 Å.

The relaxation of S9 on the coarser k-mesh, printed by the script:
step   energy/eV  volume/Å³  force/(eV/Å)  pressure/GPa  cycles
   1  -715.28477    879.803        0.3452         0.603      19
   2  -715.27936    895.219        0.3312         0.309      13
   3  -715.34001    875.458        0.1006         0.339      12
   4  -715.34947    871.635        0.0743         0.041      13
   5  -715.35287    874.952        0.0293        -0.023      15
   6  -715.36498    874.953        0.4829        -0.021      14
   7  -715.34755    859.951        0.4955         0.318      13
   8  -715.38209    876.122        0.3951         0.001      14
   9  -715.39547    876.853        0.0764        -0.006      14
  10  -715.39571    879.022        0.0398        -0.027      13
  11  -715.39598    879.004        0.0148        -0.062      14

VASP's OSZICAR for S9, on the final 10×3×2 k-mesh:
       N       E                     dE             d eps       ncg     rms          rms(c)
DAV:   1    -0.715545144645E+03   -0.71555E+03   -0.12057E+01 23952   0.184E+01    0.769E+01
DAV:   2    -0.715454981753E+03    0.90163E-01   -0.19154E+00 24912   0.108E+01    0.503E+01
DAV:   3    -0.716113843714E+03   -0.65886E+00   -0.48349E+00 26280   0.138E+01    0.342E+00
DAV:   4    -0.715387502233E+03    0.72634E+00   -0.75316E-01 24300   0.106E+01    0.979E-01
DAV:   5    -0.715402900515E+03   -0.15398E-01   -0.26939E-01 25464   0.445E+00    0.126E+00
DAV:   6    -0.715405360937E+03   -0.24604E-02   -0.41897E-02 25620   0.113E+00    0.681E-01
DAV:   7    -0.715404574133E+03    0.78680E-03   -0.99103E-03 25896   0.502E-01    0.392E-01
DAV:   8    -0.715404722600E+03   -0.14847E-03   -0.19458E-03 25164   0.303E-01    0.104E-01
DAV:   9    -0.715404659974E+03    0.62626E-04   -0.46189E-04 23784   0.160E-01    0.139E-01
DAV:  10    -0.715404652263E+03    0.77113E-05   -0.10895E-04 19320   0.877E-02
   1 F= -.71540465E+03 E0= -.71539599E+03  d E =-.173205E-01

S10, as DFT relaxed it:
P1; a 3.569, b 11.674, c 21.642, α 84.3, β 89.2, γ 81.2
Ta 0.602 0.936 0.197
Ta 0.265 0.612 0.184
Ta 0.850 0.428 0.265
Ta 0.422 0.301 0.162
Ta 0.003 0.125 0.252
Sb 0.470 0.244 0.933
Sb 0.453 0.208 0.356
Sb 0.753 0.671 0.934
Sb 0.073 0.011 0.095
As 0.129 0.916 0.989
As 0.587 0.012 0.926
As 0.772 0.666 0.756
As 0.331 0.522 0.903
As 0.338 0.529 0.789
Se 0.335 0.442 0.359
Se 0.972 0.255 0.847
Se 0.332 0.493 0.085
Se 0.572 0.979 0.314
Se 0.695 0.764 0.116
Se 0.962 0.237 0.074
Se 0.170 0.791 0.249
Se 0.695 0.804 0.830
N 0.134 0.963 0.686
N 0.680 0.693 0.391
N 0.918 0.474 0.512
N 0.923 0.292 0.208
N 0.009 0.298 0.679
N 0.974 0.017 0.719
N 0.773 0.589 0.227
N 0.357 0.147 0.542
N 0.350 0.435 0.221
N 0.514 0.151 0.585
N 0.898 0.920 0.505
N 0.301 0.629 0.606
N 0.395 0.711 0.588
N 0.020 0.955 0.462
N 0.892 0.391 0.670
N 0.801 0.392 0.515
N 0.537 0.711 0.435
N 0.509 0.122 0.197
Ta has 5 to 7 Se/N at 1.95–2.81 Å; Sb has 1 or 2 Se at 2.58–2.88 Å; As has 0 or 1 Se at 2.37 Å; N–N contacts of 1.10 Å; As–As contacts of 2.44–2.45 Å.

The relaxation of S10 on the coarser k-mesh, printed by the script:
step   energy/eV  volume/Å³  force/(eV/Å)  pressure/GPa  cycles
   1  -715.28077     887.08        0.2358         0.583      30
   2  -715.27569    899.772        0.2472         0.347      21
   3  -715.32604    889.326        0.0952         -0.04      15
   4  -715.32468    884.959        0.1683        -0.089      13
   5  -715.33444     885.36        0.0622        -0.045      13
   6  -715.33564    884.349        0.0592        -0.031      13
   7  -715.33748    885.609        0.0292        -0.064      13
   8  -715.40917    885.609        0.1272        -0.038      15
   9  -715.40023    873.067        0.1461         0.183      13
  10  -715.41526    885.019        0.0494        -0.007      14
  11  -715.41528    886.763        0.0188        -0.017      13

VASP's OSZICAR for S10, on the final 9×3×2 k-mesh:
       N       E                     dE             d eps       ncg     rms          rms(c)
DAV:   1    -0.716752060294E+03   -0.71675E+03   -0.16082E+01 21468   0.210E+01    0.723E+01
DAV:   2    -0.715511134607E+03    0.12409E+01   -0.43150E+00 21672   0.118E+01    0.470E+01
DAV:   3    -0.716974678197E+03   -0.14635E+01   -0.54274E+00 21636   0.903E+00    0.877E+00
DAV:   4    -0.715349033548E+03    0.16256E+01   -0.29455E+00 21924   0.653E+00    0.155E+00
DAV:   5    -0.715423852778E+03   -0.74819E-01   -0.75700E-01 21588   0.278E+00    0.272E+00
DAV:   6    -0.715429005891E+03   -0.51531E-02   -0.17181E-01 22584   0.137E+00    0.924E-01
DAV:   7    -0.715426693042E+03    0.23128E-02   -0.46846E-02 22872   0.867E-01    0.492E-01
DAV:   8    -0.715425608773E+03    0.10843E-02   -0.13821E-02 22008   0.483E-01    0.396E-01
DAV:   9    -0.715425883567E+03   -0.27479E-03   -0.42149E-03 21432   0.262E-01    0.255E-01
DAV:  10    -0.715425661105E+03    0.22246E-03   -0.25991E-03 22332   0.186E-01    0.194E-01
DAV:  11    -0.715425657054E+03    0.40516E-05   -0.39434E-04 20112   0.780E-02    0.152E-01
DAV:  12    -0.715425634226E+03    0.22827E-04   -0.88793E-05 15240   0.450E-02    0.708E-02
DAV:  13    -0.715425619223E+03    0.15003E-04   -0.10587E-05 10140   0.377E-02    0.767E-02
DAV:  14    -0.715425612646E+03    0.65770E-05   -0.34546E-05 11712   0.440E-02
   1 F= -.71542561E+03 E0= -.71541527E+03  d E =-.206834E-01

S13, as DFT relaxed it:
P1; a 3.572, b 11.657, c 21.495, α 96.4, β 93.7, γ 98.8
Ta 0.154 0.954 0.812
Ta 0.498 0.633 0.827
Ta 0.873 0.443 0.746
Ta 0.342 0.307 0.845
Ta 0.721 0.135 0.753
Sb 0.323 0.019 0.164
Sb 0.222 0.214 0.650
Sb 0.067 0.624 0.024
Sb 0.532 0.452 0.167
As 0.730 0.956 0.007
As 0.315 0.092 0.050
As 0.661 0.678 0.206
As 0.985 0.426 0.078
As 0.725 0.027 0.903
Se 0.341 0.450 0.652
Se 0.914 0.169 0.204
Se 0.473 0.508 0.927
Se 0.122 0.985 0.690
Se 0.099 0.782 0.895
Se 0.841 0.238 0.931
Se 0.559 0.804 0.760
Se 0.660 0.746 0.107
N 0.474 0.005 0.358
N 0.996 0.700 0.615
N 0.556 0.513 0.474
N 0.823 0.303 0.799
N 0.538 0.303 0.341
N 0.274 0.951 0.321
N 0.968 0.605 0.784
N 0.192 0.159 0.474
N 0.395 0.451 0.793
N 0.060 0.226 0.452
N 0.694 0.910 0.494
N 0.238 0.647 0.352
N 0.137 0.703 0.390
N 0.613 0.955 0.538
N 0.664 0.392 0.334
N 0.684 0.453 0.502
N 0.121 0.713 0.570
N 0.242 0.134 0.809
Ta has 5 to 7 Se/N at 1.95–2.80 Å; Sb has 2 to 4 Se at 2.57–3.90 Å; As has 0 or 1 Se at 2.35–2.43 Å; N–N contacts of 1.10 Å; As–As contacts of 2.46–2.48 Å.

The relaxation of S13 on the coarser k-mesh, printed by the script:
step   energy/eV  volume/Å³  force/(eV/Å)  pressure/GPa  cycles
   1  -715.24274    882.014        0.3503         0.542      16
   2  -715.23845    897.551        0.3343         0.295      33
   3  -715.29975    879.674        0.0955         0.265      12
   4  -715.30895    879.767         0.079        -0.073      12
   5  -715.30816    872.861        0.0628          0.04      12
   6  -715.31142     876.55        0.0491        -0.038      17
   7  -715.31213    876.289        0.0807         0.005      15
   8  -715.31314    877.016        0.0803        -0.163      13
   9  -715.28972    876.514        0.4269        -0.064      12
  10  -715.31323    876.936        0.0536        -0.012      12
  11  -715.31381    876.332        0.1338        -0.026      17
  12  -715.31441    875.395        0.1062        -0.005      13
  13  -715.31428    875.514        0.1022        -0.042      16
  14  -715.31486    875.288        0.0128        -0.024      13
  15   -715.3093    875.288        0.3939        -0.006      15
  16  -715.29299    859.414        0.4409         0.339      13
  17   -715.3386    877.484        0.2566        -0.051      14
  18  -715.34679    874.721        0.0495         0.066      12
  19  -715.26302    874.721        0.4367         0.031      21
  20  -715.25327    889.827        0.4332        -0.272      15
  21  -715.29834    875.459        0.4147         0.079      12
  22  -715.31354    874.818        0.0788        -0.033      12
  23  -715.31491    874.465         0.043        -0.049      12
  24  -715.31488    872.808        0.0159         0.036      12
  25  -715.30753    872.808        0.3991         0.045      16
  26  -715.28771    857.176        0.4425         0.409      12
  27  -715.34056    875.699        0.2179        -0.014      14
  28  -715.34765    875.996        0.0358         0.003      12

VASP's OSZICAR for S13, on the final 9×3×2 k-mesh:
       N       E                     dE             d eps       ncg     rms          rms(c)
DAV:   1    -0.715509487509E+03   -0.71551E+03   -0.12060E+01 21120   0.179E+01    0.789E+01
DAV:   2    -0.715361173133E+03    0.14831E+00   -0.92101E-01 21972   0.775E+00    0.502E+01
DAV:   3    -0.715764269311E+03   -0.40310E+00   -0.23037E+00 22500   0.636E+00    0.274E+00
DAV:   4    -0.715327962226E+03    0.43631E+00   -0.54860E-01 22524   0.545E+00    0.767E-01
DAV:   5    -0.715358432539E+03   -0.30470E-01   -0.13048E-01 21600   0.142E+00    0.150E+00
DAV:   6    -0.715358454298E+03   -0.21759E-04   -0.17973E-02 23292   0.705E-01    0.454E-01
DAV:   7    -0.715358206006E+03    0.24829E-03   -0.38787E-03 21648   0.358E-01    0.435E-01
DAV:   8    -0.715358259265E+03   -0.53258E-04   -0.91610E-04 19956   0.175E-01    0.768E-02
DAV:   9    -0.715358250591E+03    0.86738E-05   -0.28613E-04 19824   0.102E-01    0.292E-02
DAV:  10    -0.715358247711E+03    0.28794E-05   -0.84643E-05 13512   0.625E-02
   1 F= -.71535825E+03 E0= -.71534734E+03  d E =-.218157E-01

S16, as DFT relaxed it:
P1; a 3.603, b 11.574, c 21.862, α 96.5, β 94.0, γ 98.9
Ta 0.468 0.065 0.190
Ta 0.130 0.394 0.177
Ta 0.757 0.577 0.261
Ta 0.276 0.702 0.160
Ta 0.902 0.882 0.249
Sb 0.195 0.725 0.944
Sb 0.411 0.806 0.352
Sb 0.493 0.301 0.932
Sb 0.407 0.287 0.748
As 0.888 0.064 0.001
As 0.311 0.961 0.941
As 0.052 0.448 0.900
As 0.893 0.989 0.101
As 0.002 0.444 0.788
Se 0.296 0.571 0.355
Se 0.656 0.720 0.859
Se 0.146 0.510 0.081
Se 0.504 0.035 0.309
Se 0.521 0.236 0.111
Se 0.777 0.776 0.075
Se 0.064 0.215 0.240
Se 0.379 0.152 0.833
N 0.041 0.912 0.731
N 0.687 0.322 0.386
N 0.859 0.639 0.510
N 0.800 0.712 0.205
N 0.482 0.651 0.641
N 0.121 0.826 0.736
N 0.660 0.417 0.220
N 0.647 0.952 0.581
N 0.235 0.571 0.218
N 0.549 0.999 0.621
N 0.251 0.116 0.490
N 0.876 0.372 0.581
N 0.874 0.281 0.592
N 0.083 0.050 0.455
N 0.492 0.569 0.661
N 0.984 0.727 0.501
N 0.829 0.319 0.431
N 0.379 0.881 0.194
Ta has 5 to 7 Se/N at 1.94–2.82 Å; Sb has 1 or 2 Se at 2.56–2.88 Å; As has 0 or 1 Se at 2.43 Å; N–N contacts of 1.10 Å; As–As contacts of 2.44–2.46 Å.

The relaxation of S16 on the coarser k-mesh, printed by the script:
step   energy/eV  volume/Å³  force/(eV/Å)  pressure/GPa  cycles
   1  -715.27322    896.461        0.2117          0.56      28
   2  -715.26973    909.921        0.2096         0.287      19
   3  -715.31731      896.5        0.0668         0.005      16
   4  -715.32338    892.044        0.0802        -0.017      12
   5  -715.32702    892.938        0.0179        -0.035      13
   6  -715.37517    892.938         0.355         -0.06      29
   7  -715.36614    879.873        0.3623         0.178      12
   8  -715.38388    891.167        0.2676         0.026      14
   9  -715.39067    891.422        0.0291        -0.023      13

VASP's OSZICAR for S16, on the final 9×3×2 k-mesh:
       N       E                     dE             d eps       ncg     rms          rms(c)
DAV:   1    -0.717373957811E+03   -0.71737E+03   -0.13772E+01 21096   0.257E+01    0.655E+01
DAV:   2    -0.716798692146E+03    0.57527E+00   -0.94415E+00 22104   0.205E+01    0.510E+01
DAV:   3    -0.724944624020E+03   -0.81459E+01   -0.16105E+01 21540   0.245E+01    0.158E+01
DAV:   4    -0.717339339621E+03    0.76053E+01   -0.78937E+01 22392   0.225E+01    0.652E+00
DAV:   5    -0.715827546682E+03    0.15118E+01   -0.20351E+01 21972   0.990E+00    0.323E+00
DAV:   6    -0.715813918724E+03    0.13628E-01   -0.98585E-01 21816   0.401E+00    0.473E+00
DAV:   7    -0.715673331696E+03    0.14059E+00   -0.13155E-01 22584   0.220E+00    0.330E+00
DAV:   8    -0.715428401877E+03    0.24493E+00   -0.12639E-01 22752   0.365E+00    0.133E+00
DAV:   9    -0.715418642654E+03    0.97592E-02   -0.15000E-01 22584   0.121E+00    0.131E+00
DAV:  10    -0.715412335459E+03    0.63072E-02   -0.26303E-02 22956   0.775E-01    0.967E-01
DAV:  11    -0.715413580255E+03   -0.12448E-02   -0.73068E-03 19416   0.324E-01    0.966E-01
DAV:  12    -0.715410079017E+03    0.35012E-02   -0.86816E-03 21888   0.477E-01    0.791E-01
DAV:  13    -0.715409331259E+03    0.74776E-03   -0.46013E-03 22548   0.355E-01    0.357E-01
DAV:  14    -0.715410655483E+03   -0.13242E-02   -0.67981E-03 21840   0.412E-01    0.266E-01
DAV:  15    -0.715410251674E+03    0.40381E-03   -0.20012E-03 20916   0.139E-01    0.178E-01
DAV:  16    -0.715409885922E+03    0.36575E-03   -0.29692E-04 16608   0.962E-02    0.148E-01
DAV:  17    -0.715409572935E+03    0.31299E-03   -0.15248E-04 15360   0.805E-02    0.211E-01
DAV:  18    -0.715409176707E+03    0.39623E-03   -0.10339E-03 16944   0.165E-01    0.892E-02
DAV:  19    -0.715409204055E+03   -0.27349E-04   -0.23407E-04 17292   0.570E-02    0.867E-02
DAV:  20    -0.715409206196E+03   -0.21404E-05   -0.91511E-06 10272   0.335E-02
   1 F= -.71540921E+03 E0= -.71539061E+03  d E =-.371917E-01

S21, as DFT relaxed it:
P1; a 3.567, b 12.233, c 21.559, α 102.8, β 91.5, γ 98.3
Ta 0.278 0.000 0.196
Ta 0.952 0.357 0.157
Ta 0.557 0.537 0.252
Ta 0.103 0.661 0.159
Ta 0.710 0.845 0.255
Sb 0.200 0.923 0.848
Sb 0.200 0.791 0.357
Sb 0.384 0.302 0.970
Sb 0.065 0.560 0.788
As 0.747 0.991 0.007
As 0.174 0.859 0.958
As 0.375 0.426 0.858
As 0.954 0.561 0.908
As 0.727 0.924 0.107
Se 0.085 0.562 0.349
Se 0.571 0.756 0.798
Se 0.994 0.473 0.070
Se 0.299 0.007 0.316
Se 0.370 0.223 0.076
Se 0.617 0.717 0.073
Se 0.858 0.157 0.201
Se 0.801 0.164 0.906
N 0.375 0.103 0.671
N 0.809 0.292 0.361
N 0.555 0.479 0.484
N 0.617 0.673 0.208
N 0.116 0.748 0.633
N 0.425 0.054 0.706
N 0.469 0.376 0.204
N 0.704 0.907 0.553
N 0.045 0.528 0.207
N 0.717 0.829 0.517
N 0.416 0.161 0.512
N 0.991 0.336 0.641
N 0.052 0.375 0.600
N 0.252 0.079 0.487
N 0.999 0.665 0.642
N 0.476 0.554 0.516
N 0.942 0.261 0.399
N 0.195 0.832 0.198
Ta has 4 to 7 Se/N at 1.98–2.78 Å; Sb has 2 or 3 Se at 2.61–3.15 Å; As has 0 or 1 Se at 2.45 Å; N–N contacts of 1.10 Å; As–As contacts of 2.46–2.50 Å.

The relaxation of S21 on the coarser k-mesh, printed by the script:
step   energy/eV  volume/Å³  force/(eV/Å)  pressure/GPa  cycles
   1  -715.11606    904.004        0.2266         0.621      28
   2  -715.11854     919.02        0.2203         0.359      18
   3  -715.16746    909.287         0.084         0.113      17
   4  -715.17129    901.219        0.0755         0.036      17
   5  -715.17361    904.158        0.0182        -0.051      12
   6   -715.2839    904.158         0.304        -0.052      11
   7  -715.26963    888.756        0.2987         0.268      12
   8  -715.29146    903.639        0.1391        -0.009      13
   9  -715.29793    905.654        0.0496         -0.03      16
  10  -715.29873    906.232        0.0362         -0.04      18

VASP's OSZICAR for S21, on the final 9×3×2 k-mesh:
       N       E                     dE             d eps       ncg     rms          rms(c)
DAV:   1    -0.715526536926E+03   -0.71553E+03   -0.12185E+01 20712   0.185E+01    0.813E+01
DAV:   2    -0.715308465857E+03    0.21807E+00   -0.17783E+00 21792   0.913E+00    0.505E+01
DAV:   3    -0.715483383345E+03   -0.17492E+00   -0.74621E-01 23448   0.847E+00    0.374E+00
DAV:   4    -0.715297185264E+03    0.18620E+00   -0.62188E-01 21540   0.483E+00    0.984E-01
DAV:   5    -0.715307087926E+03   -0.99027E-02   -0.90882E-02 22956   0.155E+00    0.118E+00
DAV:   6    -0.715307441994E+03   -0.35407E-03   -0.16731E-02 23640   0.729E-01    0.451E-01
DAV:   7    -0.715307356797E+03    0.85198E-04   -0.32198E-03 21840   0.409E-01    0.281E-01
DAV:   8    -0.715307366234E+03   -0.94368E-05   -0.86312E-04 20736   0.160E-01    0.823E-02
DAV:   9    -0.715307373623E+03   -0.73894E-05   -0.20311E-04 19740   0.857E-02    0.654E-02
DAV:  10    -0.715307361280E+03    0.12343E-04   -0.27951E-05 12024   0.577E-02    0.139E-02
DAV:  11    -0.715307356061E+03    0.52191E-05   -0.11726E-05 10608   0.451E-02
   1 F= -.71530736E+03 E0= -.71529873E+03  d E =-.172498E-01

S29, as DFT relaxed it:
P1; a 3.573, b 12.208, c 22.413, α 103.9, β 93.2, γ 98.3
Ta 0.887 0.206 0.203
Ta 0.180 0.816 0.170
Ta 0.660 0.713 0.260
Ta 0.027 0.511 0.168
Ta 0.513 0.414 0.264
Sb 0.649 0.982 0.867
Sb 0.566 0.708 0.989
Sb 0.306 0.397 0.774
Sb 0.688 0.139 0.789
As 0.108 0.547 0.350
As 0.245 0.056 0.019
As 0.772 0.147 0.971
As 0.278 0.274 0.857
As 0.356 0.207 0.117
Se 0.215 0.759 0.354
Se 0.896 0.539 0.829
Se 0.057 0.626 0.084
Se 0.980 0.306 0.321
Se 0.683 0.878 0.089
Se 0.434 0.384 0.084
Se 0.314 0.054 0.211
Se 0.092 0.800 0.931
N 0.371 0.654 0.708
N 0.656 0.030 0.360
N 0.029 0.985 0.487
N 0.559 0.543 0.215
N 0.852 0.864 0.636
N 0.350 0.745 0.724
N 0.705 0.836 0.215
N 0.095 0.623 0.548
N 0.132 0.687 0.217
N 0.180 0.677 0.517
N 0.281 0.323 0.496
N 0.698 0.251 0.613
N 0.650 0.157 0.599
N 0.440 0.386 0.476
N 0.022 0.950 0.647
N 0.850 0.914 0.499
N 0.573 0.102 0.393
N 0.972 0.375 0.206
Ta has 4 to 7 Se/N at 2.00–2.79 Å; Sb has 0 to 4 Se at 2.57–3.44 Å; As has 0 to 4 Se at 2.44–3.86 Å; N–N contacts of 1.10 Å; As–As contacts of 2.47–2.48 Å.

The relaxation of S29 on the coarser k-mesh, printed by the script:
step   energy/eV  volume/Å³  force/(eV/Å)  pressure/GPa  cycles
   1  -715.22847     927.29        0.2338         0.513      25
   2  -715.22849    941.902        0.2228         0.276      18
   3  -715.27338    932.086        0.2053         0.136      14
   4  -715.29451    920.734        0.1062         0.136      15
   5  -715.30112    925.871        0.0389        -0.053      14
   6  -715.28336    925.871        0.1288        -0.038      13
   7  -715.30113    925.871        0.0379        -0.041      14
   8  -715.29184    940.761        0.0461        -0.274      13
   9  -715.30294    926.055        0.0571         0.007      14
  10  -715.30105    922.292        0.0803         0.068      12
  11  -715.30477    924.153        0.0208         0.008      13
  12  -715.28289    924.153        0.1195        -0.017      15
  13  -715.27042    909.698        0.1138         0.265      12
  14   -715.2952    925.997        0.0495         -0.02      14
  15  -715.29005    931.498        0.1235         -0.08      12
  16  -715.29742    930.723        0.0233         -0.01      13
  17  -715.29556    936.484        0.0409        -0.082      14
  18    -715.297    934.714        0.0086        -0.033      11

VASP's OSZICAR for S29, on the final 9×3×2 k-mesh:
       N       E                     dE             d eps       ncg     rms          rms(c)
DAV:   1    -0.716278218786E+03   -0.71628E+03   -0.13823E+01 21768   0.218E+01    0.746E+01
DAV:   2    -0.715561870191E+03    0.71635E+00   -0.30267E+00 22272   0.148E+01    0.472E+01
DAV:   3    -0.718266512469E+03   -0.27046E+01   -0.56889E+00 23160   0.277E+01    0.881E+00
DAV:   4    -0.715239302218E+03    0.30272E+01   -0.15387E+01 21672   0.145E+01    0.143E+00
DAV:   5    -0.715335001575E+03   -0.95699E-01   -0.74416E-01 22332   0.448E+00    0.409E+00
DAV:   6    -0.715333834177E+03    0.11674E-02   -0.11956E-01 23376   0.183E+00    0.325E+00
DAV:   7    -0.715332566133E+03    0.12680E-02   -0.13510E-02 23148   0.549E-01    0.300E+00
DAV:   8    -0.715314678059E+03    0.17888E-01   -0.11152E-02 21372   0.108E+00    0.102E+00
DAV:   9    -0.715304810813E+03    0.98672E-02   -0.36982E-02 21444   0.151E+00    0.397E-01
DAV:  10    -0.715306054222E+03   -0.12434E-02   -0.15658E-02 22080   0.469E-01    0.708E-01
DAV:  11    -0.715305910065E+03    0.14416E-03   -0.12294E-03 22572   0.281E-01    0.380E-01
DAV:  12    -0.715305872335E+03    0.37730E-04   -0.40122E-04 21876   0.138E-01    0.173E-01
DAV:  13    -0.715305858562E+03    0.13773E-04   -0.13180E-04 17244   0.725E-02    0.856E-02
DAV:  14    -0.715305851342E+03    0.72202E-05   -0.63122E-05 16176   0.527E-02
   1 F= -.71530585E+03 E0= -.71529722E+03  d E =-.172629E-01

S30, as DFT relaxed it:
P1; a 3.683, b 12.955, c 20.342, α 76.1, β 86.5, γ 81.9
Ta 0.305 0.595 0.184
Ta 0.872 0.391 0.280
Ta 0.900 0.427 0.147
Ta 0.018 0.186 0.150
Ta 0.475 0.194 0.266
Sb 0.663 0.860 0.206
Sb 0.725 0.910 0.948
Sb 0.069 0.369 0.709
Sb 0.960 0.482 0.872
As 0.528 0.332 0.890
As 0.392 0.275 0.375
As 0.128 0.008 0.101
As 0.629 0.060 0.019
As 0.596 0.261 0.789
Se 0.312 0.463 0.357
Se 0.193 0.024 0.874
Se 0.363 0.556 0.066
Se 0.027 0.058 0.325
Se 0.752 0.748 0.116
Se 0.980 0.327 0.050
Se 0.208 0.726 0.274
Se 0.974 0.547 0.743
N 0.968 0.794 0.797
N 0.474 0.813 0.449
N 0.095 0.592 0.497
N 0.950 0.274 0.224
N 0.200 0.099 0.682
N 0.831 0.854 0.756
N 0.818 0.544 0.219
N 0.792 0.340 0.516
N 0.385 0.420 0.201
N 0.690 0.286 0.562
N 0.953 0.063 0.507
N 0.381 0.799 0.629
N 0.572 0.742 0.608
N 0.865 0.983 0.516
N 0.361 0.056 0.647
N 0.248 0.559 0.544
N 0.601 0.822 0.398
N 0.531 0.141 0.179
Ta has 4 to 7 Se/N at 1.97–2.81 Å; Sb has 1 to 3 Se at 2.54–2.68 Å; As has 0 or 1 Se at 2.35 Å; N–N contacts of 1.10 Å; As–As contacts of 2.44–2.47 Å.

The relaxation of S30 on the coarser k-mesh, printed by the script:
step   energy/eV  volume/Å³  force/(eV/Å)  pressure/GPa  cycles
   1  -715.12887    929.848        0.2617         0.449      14
   2  -715.12274    948.434        0.2594         0.193      15
   3   -715.1317    934.808        0.4313         0.235      14
   4  -715.15637    941.615          0.37        -0.091      16
   5  -715.16474    930.857        0.3987        -0.021      12
   6  -715.16053    939.191        0.3049        -0.084      26
   7  -715.16233    940.291        0.3178         0.025      17
   8  -715.18785    937.018        0.0776        -0.082      13
   9   -715.1902     931.47        0.0701          0.02      13
  10  -715.19176    932.657        0.0227        -0.028      18

VASP's OSZICAR for S30, on the final 6×2×2 k-mesh:
       N       E                     dE             d eps       ncg     rms          rms(c)
DAV:   1    -0.733121787634E+03   -0.73312E+03   -0.22813E+01 12456   0.394E+01    0.613E+01
DAV:   2    -0.773947878834E+03   -0.40826E+02   -0.16702E+02 12600   0.589E+01    0.403E+01
DAV:   3    -0.726168714930E+03    0.47779E+02   -0.18466E+02 12624   0.533E+01    0.455E+01
DAV:   4    -0.720586451666E+03    0.55823E+01   -0.28440E+01 12648   0.221E+01    0.260E+01
DAV:   5    -0.716221863701E+03    0.43646E+01   -0.18974E+01 12304   0.152E+01    0.588E+00
DAV:   6    -0.715928482629E+03    0.29338E+00   -0.36690E+00 12880   0.975E+00    0.751E+00
DAV:   7    -0.715947562809E+03   -0.19080E-01   -0.64513E-01 13080   0.311E+00    0.643E+00
DAV:   8    -0.715743657782E+03    0.20391E+00   -0.20650E-01 12904   0.312E+00    0.293E+00
DAV:   9    -0.715620254218E+03    0.12340E+00   -0.27025E-01 12544   0.395E+00    0.388E+00
DAV:  10    -0.715541136472E+03    0.79118E-01   -0.14348E-01 13024   0.191E+00    0.242E+00
DAV:  11    -0.715495171474E+03    0.45965E-01   -0.36667E-02 12864   0.122E+00    0.186E+00
DAV:  12    -0.715450077885E+03    0.45094E-01   -0.13322E-02 13128   0.865E-01    0.134E+00
DAV:  13    -0.715355933087E+03    0.94145E-01   -0.47312E-02 12112   0.206E+00    0.608E-01
DAV:  14    -0.715342810237E+03    0.13123E-01   -0.95804E-02 13096   0.927E-01    0.490E-01
DAV:  15    -0.715337861534E+03    0.49487E-02   -0.17848E-02 12872   0.583E-01    0.195E-01
DAV:  16    -0.715325128218E+03    0.12733E-01   -0.13846E-02 12120   0.942E-01    0.223E-01
DAV:  17    -0.715324912834E+03    0.21538E-03   -0.22921E-02 12544   0.670E-01    0.265E-01
DAV:  18    -0.715325410010E+03   -0.49718E-03   -0.57204E-03 11832   0.283E-01    0.290E-01
DAV:  19    -0.715325419474E+03   -0.94642E-05   -0.66439E-04 11928   0.117E-01    0.231E-01
DAV:  20    -0.715325420203E+03   -0.72898E-06   -0.15916E-04  7904   0.768E-02    0.139E-01
DAV:  21    -0.715325417427E+03    0.27765E-05   -0.38693E-04  9984   0.151E-01    0.199E-01
DAV:  22    -0.715325366464E+03    0.50963E-04   -0.19036E-04  9680   0.900E-02    0.106E-01
DAV:  23    -0.715325355073E+03    0.11391E-04   -0.26160E-05  6208   0.531E-02
   1 F= -.71532536E+03 E0= -.71532536E+03  d E =-.821332E-15

Ta3N5, as DFT relaxed it:
Cmcm; a 3.868, b 10.249, c 10.278, α 90.0, β 90.0, γ 90.0
Ta 4c 0.500 0.303 0.750
Ta 8f 0.000 0.133 0.940
N 8f 0.500 0.453 0.881
N 8f 0.000 0.308 0.074
N 4c 0.500 0.263 0.250
Ta has 6 N at 1.95–2.26 Å.

The relaxation of Ta3N5 on the coarser k-mesh, printed by the script:
step   energy/eV  volume/Å³  force/(eV/Å)  pressure/GPa  cycles
   1  -415.13778    203.975        0.1818        -0.285      10
   2  -415.14207    203.718        0.0209          0.03      10
   3  -415.14213    203.734        0.0018         0.018      12

VASP's OSZICAR for Ta3N5, on the final 6×5×3 k-mesh:
       N       E                     dE             d eps       ncg     rms          rms(c)
DAV:   1    -0.415179261162E+03   -0.41518E+03   -0.60288E+00  6719   0.170E+01    0.856E+01
DAV:   2    -0.415148685386E+03    0.30576E-01   -0.15963E-01  8672   0.273E+00    0.546E+01
DAV:   3    -0.415150714419E+03   -0.20290E-02   -0.34907E-02  7917   0.120E+00    0.829E-01
DAV:   4    -0.415149983243E+03    0.73118E-03   -0.35478E-03  9192   0.503E-01    0.541E-01
DAV:   5    -0.415149929767E+03    0.53476E-04   -0.48868E-04  6936   0.120E-01    0.189E-01
DAV:   6    -0.415149914475E+03    0.15292E-04   -0.50201E-05  7424   0.459E-02    0.207E-02
DAV:   7    -0.415149910928E+03    0.35468E-05   -0.38548E-06  4016   0.198E-02
   1 F= -.41514991E+03 E0= -.41514991E+03  d E =-.601547E-45

AsSe, as DFT relaxed it:
P21/c; a 6.741, b 14.132, c 10.064, α 90.0, β 113.9, γ 90.0
As 4e 0.363 0.014 0.116
As 4e 0.561 0.859 0.429
As 4e 0.146 0.872 0.324
As 4e 0.332 0.838 0.039
Se 4e 0.657 0.005 0.351
Se 4e 0.092 0.024 0.211
Se 4e 0.609 0.766 0.246
Se 4e 0.045 0.786 0.102
As has 2 Se at 2.38–2.40 Å; As–As contacts of 2.57–2.59 Å.

The relaxation of AsSe on the coarser k-mesh, printed by the script:
step   energy/eV  volume/Å³  force/(eV/Å)  pressure/GPa  cycles
   1   -458.3433     976.34        0.1172        -0.821      10
   2  -458.44571    956.941        0.1155        -0.696      11
   3  -458.60104    925.088        0.0894         -0.47      12
   4  -458.69786    892.624        0.0432        -0.157      11
   5  -458.71424    871.446        0.0217         0.052      10
   6  -458.71274    872.064        0.0325         0.058      10
   7  -458.71667    876.747        0.0066        -0.002      10

VASP's OSZICAR for AsSe, on the final 4×3×2 k-mesh:
       N       E                     dE             d eps       ncg     rms          rms(c)
DAV:   1    -0.458950944814E+03   -0.45895E+03   -0.85856E+00  6032   0.129E+01    0.183E+00
DAV:   2    -0.458952565207E+03   -0.16204E-02   -0.29913E-01  6624   0.387E+00    0.105E+00
DAV:   3    -0.458947879490E+03    0.46857E-02   -0.87651E-02  7152   0.198E+00    0.203E-01
DAV:   4    -0.458949834458E+03   -0.19550E-02   -0.27333E-02  6400   0.175E+00    0.107E-01
DAV:   5    -0.458950125691E+03   -0.29123E-03   -0.53839E-03  8152   0.664E-01    0.531E-02
DAV:   6    -0.458950372568E+03   -0.24688E-03   -0.31245E-03  7960   0.441E-01    0.254E-02
DAV:   7    -0.458950409199E+03   -0.36631E-04   -0.81481E-04  6592   0.265E-01    0.855E-03
DAV:   8    -0.458950467124E+03   -0.57926E-04   -0.62403E-04  6416   0.137E-01    0.614E-03
DAV:   9    -0.458950474981E+03   -0.78563E-05   -0.51551E-05  4736   0.311E-02
   1 F= -.45895047E+03 E0= -.45895047E+03  d E =-.299621E-12

As4Se3, as DFT relaxed it:
Pnma; a 9.525, b 8.097, c 10.248, α 90.0, β 90.0, γ 90.0
As 4c 0.022 0.250 0.079
As 4c 0.165 0.250 0.570
As 8d 0.357 0.096 0.277
Se 8d 0.168 0.028 0.416
Se 4c 0.409 0.250 0.625
As has 1 or 3 Se at 2.36–2.39 Å; As–As contacts of 2.48–2.49 Å.

The relaxation of As4Se3 on the coarser k-mesh, printed by the script:
step   energy/eV  volume/Å³  force/(eV/Å)  pressure/GPa  cycles
   1  -400.50886    928.103        0.1573        -0.645      11
   2  -400.60859    909.662        0.1833        -0.549      12
   3  -400.75167    884.589        0.1774        -0.428      11
   4  -400.88028    859.519        0.1676         -0.32      13
   5  -400.99685    830.665        0.1462        -0.155      11
   6  -401.06006     808.21        0.0944        -0.038      15
   7  -401.08079    787.248        0.0286         0.111      13
   8  -401.08188    790.409        0.0075         -0.04      12

VASP's OSZICAR for As4Se3, on the final 3×3×3 k-mesh:
       N       E                     dE             d eps       ncg     rms          rms(c)
DAV:   1    -0.401027253073E+03   -0.40103E+03   -0.79489E+00  3288   0.122E+01    0.189E+00
DAV:   2    -0.401015398503E+03    0.11855E-01   -0.27532E-01  3480   0.594E+00    0.103E+00
DAV:   3    -0.401009224021E+03    0.61745E-02   -0.66778E-02  3960   0.288E+00    0.219E-01
DAV:   4    -0.401011878073E+03   -0.26541E-02   -0.36489E-02  3904   0.142E+00    0.124E-01
DAV:   5    -0.401012399846E+03   -0.52177E-03   -0.83238E-03  4064   0.108E+00    0.556E-02
DAV:   6    -0.401012468945E+03   -0.69098E-04   -0.17220E-03  4080   0.825E-01    0.295E-02
DAV:   7    -0.401012656629E+03   -0.18768E-03   -0.23643E-03  3824   0.216E-01    0.109E-02
DAV:   8    -0.401012655979E+03    0.65041E-06   -0.94812E-05  2768   0.160E-01    0.421E-03
DAV:   9    -0.401012663101E+03   -0.71223E-05   -0.59204E-05  2872   0.537E-02
   1 F= -.40101266E+03 E0= -.40101266E+03  d E =-.763604E-14

Sb2AsSe2, as DFT relaxed it:
C2/m; a 11.164, b 4.045, c 12.971, α 90.0, β 114.6, γ 90.0
Sb 4i 0.211 0.500 0.664
Sb 4i 0.087 0.000 0.898
As 4i 0.886 0.000 0.488
Se 4i 0.982 0.500 0.271
Se 4i 0.327 0.000 0.920
Sb has 1 or 5 Se at 2.57–2.95 Å; As–As contacts of 2.44 Å.

The relaxation of Sb2AsSe2 on the coarser k-mesh, printed by the script:
step   energy/eV  volume/Å³  force/(eV/Å)  pressure/GPa  cycles
   1  -188.56255    266.002        0.0406         0.198       8
   2  -188.55432    271.353        0.0419        -0.344       9
   3   -188.5641    266.365        0.0064          0.02       9

VASP's OSZICAR for Sb2AsSe2, on the final 6×4×2 k-mesh:
       N       E                     dE             d eps       ncg     rms          rms(c)
DAV:   1    -0.188562068741E+03   -0.18856E+03   -0.27812E+00  6128   0.144E+01    0.106E+00
DAV:   2    -0.188567139792E+03   -0.50711E-02   -0.14722E-01  6680   0.667E+00    0.706E-01
DAV:   3    -0.188573987237E+03   -0.68474E-02   -0.37114E-02  7144   0.172E+00    0.351E-01
DAV:   4    -0.188575057088E+03   -0.10699E-02   -0.32929E-03  6552   0.826E-01    0.146E-01
DAV:   5    -0.188575080214E+03   -0.23126E-04   -0.69648E-04  6712   0.282E-01    0.341E-02
DAV:   6    -0.188575071292E+03    0.89221E-05   -0.74886E-05  6080   0.143E-01    0.172E-02
DAV:   7    -0.188575051674E+03    0.19618E-04   -0.10733E-05  3640   0.439E-02    0.530E-03
DAV:   8    -0.188575060013E+03   -0.83389E-05   -0.18137E-06  2664   0.525E-02    0.305E-03
DAV:   9    -0.188575057942E+03    0.20705E-05   -0.12022E-06  2424   0.245E-02
   1 F= -.18857506E+03 E0= -.18857498E+03  d E =-.165493E-03

Ta4N5, as DFT relaxed it:
I4/m; a 6.842, b 6.842, c 4.271, α 90.0, β 90.0, γ 90.0
Ta 8h 0.105 0.283 0.500
N 2b 0.000 0.000 0.500
N 8h 0.808 0.409 0.500
Ta has 6 N at 2.07–2.20 Å.

The relaxation of Ta4N5 on the coarser k-mesh, printed by the script:
step   energy/eV  volume/Å³  force/(eV/Å)  pressure/GPa  cycles
   1  -259.75842    100.919         0.153        -2.661       9
   2  -259.77345      99.84         0.095         0.272      10
   3  -259.77436     99.963        0.0179          0.05      10

VASP's OSZICAR for Ta4N5, on the final 9×7×7 k-mesh:
       N       E                     dE             d eps       ncg     rms          rms(c)
DAV:   1    -0.259805075051E+03   -0.25981E+03   -0.38883E+00 25460   0.154E+01    0.674E+01
DAV:   2    -0.259808892529E+03   -0.38175E-02   -0.14943E-01 36700   0.285E+00    0.443E+01
DAV:   3    -0.259807383228E+03    0.15093E-02   -0.45554E-02 26230   0.143E+00    0.297E+00
DAV:   4    -0.259806202844E+03    0.11804E-02   -0.22476E-03 34180   0.418E-01    0.875E-01
DAV:   5    -0.259805809986E+03    0.39286E-03   -0.17562E-03 25965   0.243E-01    0.140E-01
DAV:   6    -0.259805787038E+03    0.22948E-04   -0.13170E-04 36300   0.123E-01    0.114E-01
DAV:   7    -0.259805792125E+03   -0.50871E-05   -0.14678E-05 28842   0.230E-02    0.150E-02
DAV:   8    -0.259805792939E+03   -0.81470E-06   -0.13480E-06 17812   0.938E-03
   1 F= -.25980579E+03 E0= -.25980192E+03  d E =-.774476E-02

TaSe3, as DFT relaxed it:
P21/m; a 9.931, b 3.498, c 10.555, α 90.0, β 106.8, γ 90.0
Ta 2e 0.047 0.250 0.330
Ta 2e 0.375 0.250 0.808
Se 2e 0.119 0.250 0.601
Se 2e 0.743 0.250 0.613
Se 2e 0.576 0.750 0.917
Se 2e 0.202 0.750 0.868
Se 2e 0.079 0.750 0.157
Se 2e 0.420 0.750 0.638
Ta has 8 Se at 2.61–2.83 Å; Se–Se contacts of 2.56–2.67 Å.

The relaxation of TaSe3 on the coarser k-mesh, printed by the script:
step   energy/eV  volume/Å³  force/(eV/Å)  pressure/GPa  cycles
   1  -384.75894    373.201        0.3126        -1.313      10
   2   -384.8255    365.759        0.3114        -0.936      12
   3  -384.91852    354.939        0.1795         -0.39      11
   4  -384.94432    349.536        0.0515         0.184      12
   5  -384.94535    350.334        0.0145         0.057      11
   6  -384.94549    351.018        0.0054         0.005      12

VASP's OSZICAR for TaSe3, on the final 10×4×4 k-mesh:
       N       E                     dE             d eps       ncg     rms          rms(c)
DAV:   1    -0.385209657413E+03   -0.38521E+03   -0.61810E+00 10028   0.123E+01    0.725E+01
DAV:   2    -0.384967460479E+03    0.24220E+00   -0.81512E-01 12322   0.321E+00    0.459E+01
DAV:   3    -0.385111113012E+03   -0.14365E+00   -0.47941E-01 12206   0.284E+00    0.544E+00
DAV:   4    -0.384954818051E+03    0.15629E+00   -0.24786E-01 11794   0.173E+00    0.948E-01
DAV:   5    -0.384963495483E+03   -0.86774E-02   -0.53888E-02 11821   0.734E-01    0.577E-01
DAV:   6    -0.384963722746E+03   -0.22726E-03   -0.48091E-03 12749   0.190E-01    0.540E-01
DAV:   7    -0.384963648165E+03    0.74581E-04   -0.55094E-04 12317   0.867E-02    0.191E-01
DAV:   8    -0.384963639751E+03    0.84138E-05   -0.16567E-04 12625   0.411E-02    0.356E-02
DAV:   9    -0.384963641042E+03   -0.12915E-05   -0.15502E-05  9992   0.118E-02
   1 F= -.38496364E+03 E0= -.38495908E+03  d E =-.911406E-02

Further known sources of error: an incomplete relaxation.
